# The linear electro-optic effect: La2Cr5O18, polymorph S2

The nominal charges in La2Cr5O18 are La +3, Cr +6 and O -2.

The modes are from r²SCAN+rVV10, and the response to a field from r²SCAN, in our DFT code.

A field changes the inverse of ε∞ by r times the field, which is the linear electro-optic effect. In a field too fast for the crystal to change its shape, r has two parts. The electrons' is −4d/n⁴ along a principal axis, from the second-harmonic tensor d that was calculated with the piezoelectricity. In pm/V, with the light's pairs xx, yy, zz, yz, xz and xy as rows and the field along x, y and z as columns, it is:

```
-0.037   0.000  -0.175
 0.015   0.000  -0.175
-0.393   0.000   0.404
 0.000  -0.200   0.000
-0.184   0.000  -0.402
 0.000   0.021   0.000
```

The ions' part comes from modes that both carry a dipole p and have a Raman tensor R. A field E moves the mode by p·E/ω², which changes ε∞ by 4πR/V times that. The dipoles and tensors are those calculated for the infrared and Raman spectra. Each mode gives the following to r₃₃, the largest entry of the whole, and to its own largest entry, in pm/V:

| cm⁻¹ | Symmetry | Size of p (e/√amu) | Size of R (Å²/√amu) | To r₃₃ | Its largest |
| --- | --- | --- | --- | --- | --- |
| 41.1 | A″ | 0.0015 | 0.631 | 0.0000 | 0.0233 |
| 43.4 | A″ | 0.0588 | 0.098 | 0.0000 | 0.0956 |
| 61.6 | A′ | 0.0177 | 0.469 | -0.0893 | 0.0893 |
| 75.6 | A′ | 0.1241 | 0.617 | -0.1569 | 0.7253 |
| 84.1 | A′ | 0.1858 | 0.174 | 0.0125 | 0.1606 |
| 86.8 | A″ | 0.0341 | 0.316 | 0.0000 | 0.0616 |
| 91.8 | A′ | 0.2489 | 0.398 | 0.4781 | 0.5773 |
| 98.2 | A″ | 0.0456 | 0.512 | 0.0000 | 0.1019 |
| 102.1 | A′ | 0.0971 | 0.537 | 0.0049 | 0.1954 |
| 103.0 | A″ | 0.0033 | 0.591 | 0.0000 | 0.0071 |
| 112.2 | A″ | 0.0493 | 0.851 | 0.0000 | 0.1267 |
| 121.9 | A′ | 0.0777 | 0.227 | 0.0388 | 0.0445 |
| 126.8 | A″ | 0.3529 | 0.910 | 0.0000 | 0.8075 |
| 131.0 | A″ | 0.2096 | 0.144 | 0.0000 | 0.0624 |
| 136.7 | A′ | 0.5425 | 0.446 | 0.5196 | 0.5196 |
| 138.2 | A″ | 0.3135 | 0.455 | 0.0000 | 0.2616 |
| 140.7 | A′ | 0.4183 | 0.616 | -0.1903 | 0.6244 |
| 143.1 | A′ | 0.3379 | 0.711 | -0.0166 | 0.7156 |
| 149.1 | A″ | 0.0377 | 0.247 | 0.0000 | 0.0175 |
| 160.3 | A′ | 0.4025 | 1.386 | 1.3361 | 1.3361 |
| 163.0 | A′ | 0.6638 | 0.250 | 0.0490 | 0.2304 |
| 165.5 | A″ | 0.4794 | 0.432 | 0.0000 | 0.3133 |
| 175.7 | A′ | 0.3046 | 0.915 | -0.1206 | 0.5792 |
| 190.8 | A′ | 0.2831 | 0.773 | -0.2662 | 0.2662 |
| 191.3 | A″ | 0.3083 | 1.549 | 0.0000 | 0.5490 |
| 208.2 | A′ | 0.2600 | 0.792 | 0.0088 | 0.1850 |
| 235.3 | A″ | 0.1930 | 1.631 | 0.0000 | 0.2319 |
| 241.5 | A′ | 0.1918 | 1.070 | 0.0042 | 0.1581 |
| 245.7 | A″ | 0.1984 | 3.037 | 0.0000 | 0.4030 |
| 246.9 | A′ | 0.1030 | 2.697 | -0.0010 | 0.1876 |
| 252.3 | A″ | 0.5173 | 0.895 | 0.0000 | 0.2918 |
| 269.6 | A″ | 0.0270 | 3.700 | 0.0000 | 0.0595 |
| 294.8 | A″ | 0.0845 | 0.586 | 0.0000 | 0.0227 |
| 329.9 | A′ | 0.0993 | 1.505 | 0.0359 | 0.0575 |
| 346.5 | A′ | 0.0980 | 0.814 | -0.0058 | 0.0203 |
| 350.8 | A′ | 0.1356 | 1.421 | 0.0790 | 0.0790 |
| 358.1 | A′ | 0.1999 | 0.750 | -0.0513 | 0.0513 |
| 369.4 | A′ | 0.0400 | 3.574 | 0.0019 | 0.0423 |
| 370.5 | A″ | 0.4082 | 0.756 | 0.0000 | 0.0897 |
| 373.1 | A″ | 0.1270 | 1.711 | 0.0000 | 0.0590 |
| 377.8 | A′ | 0.2372 | 1.021 | -0.0092 | 0.0598 |
| 378.5 | A″ | 0.0413 | 1.358 | 0.0000 | 0.0147 |
| 380.1 | A″ | 0.0151 | 1.203 | 0.0000 | 0.0048 |
| 380.9 | A″ | 0.0179 | 2.345 | 0.0000 | 0.0120 |
| 381.8 | A′ | 0.1727 | 1.097 | 0.0018 | 0.0522 |
| 390.2 | A′ | 0.1099 | 3.314 | 0.0660 | 0.0688 |
| 393.7 | A″ | 0.0465 | 3.063 | 0.0000 | 0.0374 |
| 397.0 | A″ | 0.2091 | 0.858 | 0.0000 | 0.0371 |
| 400.0 | A′ | 0.1071 | 1.480 | 0.0009 | 0.0489 |
| 401.0 | A′ | 0.2300 | 2.748 | 0.0724 | 0.1229 |
| 406.6 | A′ | 0.3018 | 2.435 | -0.1075 | 0.2063 |
| 437.0 | A″ | 0.2117 | 3.330 | 0.0000 | 0.1466 |
| 575.9 | A′ | 0.1703 | 1.379 | 0.0142 | 0.0256 |
| 592.4 | A′ | 0.1076 | 2.318 | -0.0076 | 0.0346 |
| 804.8 | A″ | 2.1640 | 1.139 | 0.0000 | 0.1434 |
| 807.0 | A′ | 0.9543 | 1.035 | -0.0544 | 0.0570 |
| 839.7 | A″ | 1.0345 | 0.903 | 0.0000 | 0.0510 |
| 883.6 | A′ | 0.6615 | 4.071 | 0.1045 | 0.1232 |
| 886.7 | A″ | 1.1886 | 3.672 | 0.0000 | 0.2391 |
| 942.4 | A″ | 0.0560 | 2.709 | 0.0000 | 0.0053 |
| 947.8 | A″ | 0.1593 | 4.569 | 0.0000 | 0.0328 |
| 953.0 | A′ | 1.2434 | 6.215 | -0.4066 | 0.4066 |
| 959.4 | A″ | 0.2943 | 4.910 | 0.0000 | 0.0665 |
| 960.5 | A′ | 1.6089 | 3.543 | 0.3586 | 0.3586 |
| 966.8 | A′ | 1.3798 | 6.000 | -0.0154 | 0.5226 |
| 974.1 | A″ | 0.4364 | 5.595 | 0.0000 | 0.0977 |
| 977.6 | A″ | 0.1418 | 6.659 | 0.0000 | 0.0321 |
| 981.7 | A′ | 1.2096 | 7.202 | -0.0475 | 0.4306 |
| 1001.3 | A′ | 0.9315 | 1.611 | 0.0061 | 0.0756 |
| 1009.1 | A′ | 0.2690 | 16.398 | -0.0076 | 0.1771 |
| 1046.4 | A″ | 0.5265 | 1.805 | 0.0000 | 0.0370 |
| 1051.2 | A′ | 0.2742 | 2.849 | 0.0123 | 0.0241 |

Together with the electrons' part, the tensor at zero strain is:

```
-1.149   0.000  -0.831
 0.196   0.000  -0.462
-1.061   0.000   2.056
 0.000  -1.053   0.000
-0.337   0.000  -1.028
 0.000   0.378   0.000
```

So r₃₃ is 0.404 from the electrons plus 1.651 from the ions, or 2.056 pm/V. The estimate for d gives an error of 0.001, an error of 0.146 Å² in each atom's Raman slopes 0.084, the tests of the frequencies 0.006 and the error of ε∞ 0.020, which is 0.087 in quadrature. A slow field also strains the crystal, which adds a part that isn't included. The light's frequency is taken as zero.

The error bars are numerical, and rounded up. They leave out the functional's own error, which is usually the larger, and all effects of temperature.
